# A shear to the peak of the stress for S1: CsZnCuF4

Its self-consistent runs. A gap that is reported also takes in k-points off these meshes
| Program | Functional | Cutoff (eV) | Cell | Å³/atom | k-points | Energy (eV) | Band edges on its mesh (eV) | Pressure (GPa) | Largest force (eV/Å) |
| --- | --- | --- | --- | --- | --- | --- | --- | --- | --- |
| Our DFT code | r2scan+rvv10 | 500 | Cs4Cu4Zn4F16 | 16.087 | 19 | −75522.70592 | 5.9391 7.7239 | −0.105 | 0.0003 |
| Our DFT code | r2scan+rvv10 | 500 | Cs4Cu4Zn4F16 | 16.248 | 19 | −75522.69438 | 5.8437 7.6189 | −0.489 | 0.0007 |
| Our DFT code | r2scan+rvv10 | 500 | Cs4Cu4Zn4F16 | 16.248 | 19 | −75522.69313 | 5.8084 7.6046 | −0.570 | 0.0006 |
| Our DFT code | r2scan+rvv10 | 500 | Cs4Cu4Zn4F16 | 16.248 | 19 | −75522.68864 | 5.8353 7.5974 | −0.662 | 0.0006 |
| Our DFT code | r2scan+rvv10 | 500 | Cs4Cu4Zn4F16 | 16.087 | 19 | −75522.70532 | 5.9391 7.7240 | −0.103 | 0.0003 |
| Our DFT code | r2scan+rvv10 | 500 | Cs4Cu4Zn4F16 | 16.087 | 19 | −75522.70434 | 5.9273 7.7429 | −0.001 | 0.0009 |
| Our DFT code | r2scan+rvv10 | 500 | Cs4Cu4Zn4F16 | 16.054 | 19 | −75522.70651 | 5.9578 7.7493 | 0.002 | 0.0013 |
| Our DFT code | r2scan+rvv10 | 500 | Cs4Cu4Zn4F16 | 15.955 | 19 | −75522.68869 | 6.0184 7.8280 | 0.258 | 0.0011 |
| Our DFT code | r2scan+rvv10 | 500 | Cs4Cu4Zn4F16 | 16.041 | 19 | −75522.69154 | 5.9690 7.7627 | −0.006 | 0.0010 |
| Our DFT code | r2scan+rvv10 | 500 | Cs4Cu4Zn4F16 | 16.038 | 19 | −75522.69154 | 5.9704 7.7640 | −0.000 | 0.0022 |
| Our DFT code | r2scan+rvv10 | 500 | Cs4Cu4Zn4F16 | 16.018 | 19 | −75522.64005 | 5.9925 7.7846 | −0.121 | 0.0010 |
| Our DFT code | r2scan+rvv10 | 500 | Cs4Cu4Zn4F16 | 15.981 | 19 | −75522.64101 | 6.0147 7.8136 | 0.007 | 0.0008 |
| Our DFT code | r2scan+rvv10 | 500 | Cs4Cu4Zn4F16 | 15.985 | 19 | −75522.64107 | 6.0127 7.8124 | 0.003 | 0.0015 |
| Our DFT code | r2scan+rvv10 | 500 | Cs4Cu4Zn4F16 | 15.986 | 19 | −75522.64108 | 6.0120 7.8116 | −0.000 | 0.0021 |
| Our DFT code | r2scan+rvv10 | 500 | Cs4Cu4Zn4F16 | 15.933 | 19 | −75522.54437 | 6.0584 7.8607 | −0.085 | 0.0014 |
| Our DFT code | r2scan+rvv10 | 500 | Cs4Cu4Zn4F16 | 15.912 | 19 | −75522.54495 | 6.0694 7.8818 | 0.007 | 0.0012 |
| Our DFT code | r2scan+rvv10 | 500 | Cs4Cu4Zn4F16 | 15.916 | 19 | −75522.54525 | 6.0675 7.8808 | 0.004 | 0.0023 |
| Our DFT code | r2scan+rvv10 | 500 | Cs4Cu4Zn4F16 | 15.916 | 19 | −75522.54522 | 6.0666 7.8793 | −0.002 | 0.0019 |
| Our DFT code | r2scan+rvv10 | 500 | Cs4Cu4Zn4F16 | 15.846 | 19 | −75522.37812 | 6.1307 7.9477 | −0.003 | 0.0012 |
| Our DFT code | r2scan+rvv10 | 500 | Cs4Cu4Zn4F16 | 15.855 | 19 | −75522.37832 | 6.1210 7.9469 | −0.002 | 0.0012 |
| Our DFT code | r2scan+rvv10 | 500 | Cs4Cu4Zn4F16 | 15.857 | 19 | −75522.37847 | 6.1178 7.9468 | −0.006 | 0.0018 |
| Our DFT code | r2scan+rvv10 | 500 | Cs4Cu4Zn4F16 | 15.856 | 19 | −75522.37858 | 6.1191 7.9481 | −0.000 | 0.0018 |
| Our DFT code | r2scan+rvv10 | 500 | Cs4Cu4Zn4F16 | 15.796 | 19 | −75522.11112 | 6.1848 8.0102 | 0.035 | 0.0018 |
| Our DFT code | r2scan+rvv10 | 500 | Cs4Cu4Zn4F16 | 15.818 | 19 | −75522.11112 | 6.1602 8.0012 | −0.005 | 0.0009 |
| Our DFT code | r2scan+rvv10 | 500 | Cs4Cu4Zn4F16 | 15.779 | 19 | −75521.72902 | 6.2181 8.0408 | 0.027 | 0.0008 |
| Our DFT code | r2scan+rvv10 | 500 | Cs4Cu4Zn4F16 | 15.790 | 19 | −75521.72503 | 6.2002 8.0365 | 0.012 | 0.0022 |
| Our DFT code | r2scan+rvv10 | 500 | Cs4Cu4Zn4F16 | 15.762 | 19 | −75521.23591 | 6.2396 8.0515 | 0.074 | 0.0090 |
| Our DFT code | r2scan+rvv10 | 500 | Cs4Cu4Zn4F16 | 15.791 | 19 | −75521.23334 | 6.2118 8.0325 | 0.023 | 0.0103 |
| Our DFT code | r2scan+rvv10 | 500 | Cs4Cu4Zn4F16 | 15.795 | 19 | −75521.23309 | 6.2080 8.0258 | −0.010 | 0.0102 |
| Our DFT code | r2scan+rvv10 | 500 | Cs4Cu4Zn4F16 | 15.799 | 19 | −75520.67308 | 6.2019 7.9975 | 0.104 | 0.0050 |
| Our DFT code | r2scan+rvv10 | 500 | Cs4Cu4Zn4F16 | 15.872 | 19 | −75520.68377 | 6.1312 7.9447 | −0.004 | 0.0082 |
| Our DFT code | r2scan+rvv10 | 500 | Cs4Cu4Zn4F16 | 15.905 | 19 | −75520.68547 | 6.0921 7.9199 | −0.021 | 0.0078 |
| Our DFT code | r2scan+rvv10 | 500 | Cs4Cu4Zn4F16 | 15.984 | 19 | −75520.69035 | 6.0081 7.8646 | −0.089 | 0.0052 |
| Our DFT code | r2scan+rvv10 | 500 | Cs4Cu4Zn4F16 | 15.963 | 19 | −75520.68802 | 6.0219 7.8804 | −0.020 | 0.0121 |
| Our DFT code | r2scan+rvv10 | 500 | Cs4Cu4Zn4F16 | 15.951 | 19 | −75520.68960 | 6.0339 7.8887 | −0.010 | 0.0076 |
| Our DFT code | r2scan+rvv10 | 500 | Cs4Cu4Zn4F16 | 16.107 | 19 | −75520.14868 | 6.0309 7.7384 | 0.216 | 0.0030 |
| Our DFT code | r2scan+rvv10 | 500 | Cs4Cu4Zn4F16 | 16.242 | 19 | −75520.17914 | 5.9131 7.6476 | 0.025 | 0.0058 |
| Our DFT code | r2scan+rvv10 | 500 | Cs4Cu4Zn4F16 | 16.356 | 19 | −75520.20578 | 5.8602 7.5722 | −0.131 | 0.0096 |
| Our DFT code | r2scan+rvv10 | 500 | Cs4Cu4Zn4F16 | 16.381 | 19 | −75520.20832 | 5.9032 7.5534 | −0.138 | 0.0029 |
| Our DFT code | r2scan+rvv10 | 500 | Cs4Cu4Zn4F16 | 16.445 | 19 | −75520.21378 | 6.0117 7.5175 | −0.107 | 0.0077 |
| Our DFT code | r2scan+rvv10 | 500 | Cs4Cu4Zn4F16 | 16.502 | 19 | −75520.21710 | 6.2752 7.5403 | 0.122 | 0.0096 |
| Our DFT code | r2scan+rvv10 | 500 | Cs4Cu4Zn4F16 | 16.553 | 19 | −75520.42649 | 6.5342 7.6791 | 0.833 | 0.0067 |
| Our DFT code | r2scan+rvv10 | 500 | Cs4Cu4Zn4F16 | 16.599 | 19 | −75520.42711 | 6.5397 7.6615 | 0.619 | 0.0092 |
| Our DFT code | r2scan+rvv10 | 500 | Cs4Cu4Zn4F16 | 16.489 | 19 | −75520.55718 | 6.5453 7.6850 | 0.835 | 0.0093 |
| Our DFT code | r2scan+rvv10 | 500 | Cs4Cu4Zn4F16 | 16.499 | 19 | −75520.66130 | 6.4395 7.6165 | 0.693 | 0.0030 |
| Our DFT code | r2scan+rvv10 | 500 | Cs4Cu4Zn4F16 | 16.540 | 19 | −75520.70855 | 6.3640 7.5367 | 0.471 | 0.0049 |
| Our DFT code | r2scan+rvv10 | 500 | Cs4Cu4Zn4F16 | 16.646 | 19 | −75520.71557 | 6.2831 7.4170 | 0.097 | 0.0046 |
| Our DFT code | r2scan+rvv10 | 500 | Cs4Cu4Zn4F16 | 16.681 | 19 | −75520.71911 | 6.2636 7.3955 | 0.031 | 0.0087 |
| Our DFT code | r2scan+rvv10 | 500 | Cs4Cu4Zn4F16 | 15.873 | 19 | −75520.96497 | 6.1119 7.9635 | −0.043 | 0.0107 |
| Our DFT code | r2scan+rvv10 | 500 | Cs4Cu4Zn4F16 | 15.850 | 19 | −75520.96224 | 6.1296 7.9782 | 0.006 | 0.0077 |
| Our DFT code | r2scan+rvv10 | 500 | Cs4Cu4Zn4F16 | 16.029 | 19 | −75520.41531 | 6.0152 7.8105 | 0.053 | 0.0034 |
| Our DFT code | r2scan+rvv10 | 500 | Cs4Cu4Zn4F16 | 16.092 | 19 | −75520.42642 | 5.9806 7.7628 | −0.003 | 0.0122 |
| Our DFT code | r2scan+rvv10 | 500 | Cs4Cu4Zn4F16 | 16.236 | 19 | −75520.44339 | 5.9722 7.6622 | −0.043 | 0.0027 |
| Our DFT code | r2scan+rvv10 | 500 | Cs4Cu4Zn4F16 | 16.378 | 19 | −75520.45547 | 5.9986 7.5812 | −0.078 | 0.0136 |
| Our DFT code | r2scan+rvv10 | 500 | Cs4Cu4Zn4F16 | 16.510 | 19 | −75520.46404 | 6.2479 7.5747 | 0.083 | 0.0054 |
| Our DFT code | r2scan+rvv10 | 500 | Cs4Cu4Zn4F16 | 16.638 | 19 | −75520.61210 | 6.3842 7.5968 | 0.596 | 0.0047 |
| Our DFT code | r2scan+rvv10 | 500 | Cs4Cu4Zn4F16 | 16.762 | 19 | −75520.61985 | 6.3459 7.5264 | 0.225 | 0.0065 |
| Our DFT code | r2scan+rvv10 | 500 | Cs4Cu4Zn4F16 | 16.696 | 19 | −75520.72292 | 6.2740 7.5332 | 0.262 | 0.0045 |
| Our DFT code | r2scan+rvv10 | 500 | Cs4Cu4Zn4F16 | 16.626 | 19 | −75520.79068 | 6.2576 7.5419 | 0.290 | 0.0117 |
| Our DFT code | r2scan+rvv10 | 500 | Cs4Cu4Zn4F16 | 16.627 | 19 | −75520.81925 | 6.1756 7.4937 | 0.171 | 0.0047 |
| Our DFT code | r2scan+rvv10 | 500 | Cs4Cu4Zn4F16 | 16.692 | 19 | −75520.83141 | 6.1361 7.4240 | −0.029 | 0.0107 |
| Our DFT code | r2scan+rvv10 | 500 | Cs4Cu4Zn4F16 | 16.733 | 19 | −75520.83895 | 6.1204 7.3753 | −0.115 | 0.0094 |
| Our DFT code | r2scan+rvv10 | 500 | Cs4Cu4Zn4F16 | 16.716 | 19 | −75520.83836 | 6.1337 7.3876 | −0.059 | 0.0041 |
